# Excerpts of the DFT runs: Rb3Er2Cl3O12

Calculated with VASP (r²SCAN+rVV10).

The nominal charges in Rb3Er2Cl3O12 are Rb +1, Er +3, Cl +5 and O -2.

VASP, the last line of OSZICAR for every state that had DFT:
polymorph S3, state S3, 40 atoms: 1 F= -.46690279E+03 E0= -.46690271E+03  d E =-.156597E-03  mag=    15.9990
    E0 / atoms = -466.90271 / 40 = -11.67257 eV
polymorph S9, state S9, 40 atoms: 1 F= -.46689374E+03 E0= -.46689374E+03  d E =-.868518E-10  mag=    16.0000
    E0 / atoms = -466.89374 / 40 = -11.67234 eV
polymorph S25, state S25, 40 atoms: 1 F= -.46672488E+03 E0= -.46672488E+03  d E =-.262292E-12  mag=    16.0004
    E0 / atoms = -466.72488 / 40 = -11.66812 eV
polymorph S2, state S2, 40 atoms: 1 F= -.46670834E+03 E0= -.46670834E+03  d E =-.104606E-04  mag=    15.9999
    E0 / atoms = -466.70834 / 40 = -11.66771 eV
polymorph S7, state S7, 40 atoms: 1 F= -.46671052E+03 E0= -.46670531E+03  d E =-.104200E-01  mag=    15.9757
    E0 / atoms = -466.70531 / 40 = -11.66763 eV
polymorph S1, state S1, 40 atoms: 1 F= -.46666700E+03 E0= -.46666633E+03  d E =-.134465E-02  mag=    15.9824
    E0 / atoms = -466.66633 / 40 = -11.66666 eV
polymorph S4, state S4, 40 atoms: 1 F= -.46666942E+03 E0= -.46665879E+03  d E =-.212497E-01  mag=    15.8978
    E0 / atoms = -466.65879 / 40 = -11.66647 eV
polymorph S8, state S8, 40 atoms: 1 F= -.46665901E+03 E0= -.46665814E+03  d E =-.174387E-02  mag=    15.9949
    E0 / atoms = -466.65814 / 40 = -11.66645 eV
polymorph S5, state S5, 40 atoms: 1 F= -.46664228E+03 E0= -.46662987E+03  d E =-.248277E-01  mag=    15.9950
    E0 / atoms = -466.62987 / 40 = -11.66575 eV
polymorph S6, state S6, 40 atoms: 1 F= -.46662564E+03 E0= -.46662331E+03  d E =-.465406E-02  mag=    15.9221
    E0 / atoms = -466.62331 / 40 = -11.66558 eV
polymorph S17, state S17, 40 atoms: 1 F= -.46655414E+03 E0= -.46655407E+03  d E =-.122283E-03  mag=    15.9998
    E0 / atoms = -466.55407 / 40 = -11.66385 eV
polymorph S18, state S18, 40 atoms: 1 F= -.46653507E+03 E0= -.46653505E+03  d E =-.425476E-04  mag=    15.9998
    E0 / atoms = -466.53505 / 40 = -11.66338 eV
polymorph S138, state S138, 40 atoms: 1 F= -.46630983E+03 E0= -.46630938E+03  d E =-.899466E-03  mag=    15.9965
    E0 / atoms = -466.30938 / 40 = -11.65773 eV
polymorph S242, state S242, 40 atoms: 1 F= -.46610845E+03 E0= -.46610845E+03  d E =-.709047E-26  mag=    15.9997
    E0 / atoms = -466.10845 / 40 = -11.65271 eV
The same for the competing phases that are in no reaction up to 1200 K:
RbCl (a lone molecule), 2 atoms: 1 F= -.23993481E+02 E0= -.23993481E+02  d E =-.872646E-13
    E0 / atoms = -23.99348 / 2 = -11.99674 eV

VASP's OSZICAR for state S9:
       N       E                     dE             d eps       ncg     rms          rms(c)
DAV:   1    -0.466893740380E+03   -0.46689E+03   -0.58626E-04 27195   0.708E-02    0.266E-01
DAV:   2    -0.466893741129E+03   -0.74869E-06   -0.21173E-05 16425   0.226E-02    0.258E-01
DAV:   3    -0.466893741997E+03   -0.86795E-06   -0.10285E-04 17175   0.395E-02    0.456E-01
DAV:   4    -0.466893746681E+03   -0.46843E-05   -0.13546E-04 15975   0.571E-02    0.327E-01
DAV:   5    -0.466893758539E+03   -0.11858E-04   -0.20767E-04 16785   0.604E-02    0.691E-01
DAV:   6    -0.466893731688E+03    0.26851E-04   -0.98348E-05 15870   0.341E-02    0.119E-01
DAV:   7    -0.466893740522E+03   -0.88342E-05   -0.92258E-05 16785   0.187E-02
   1 F= -.46689374E+03 E0= -.46689374E+03  d E =-.868518E-10  mag=    16.0000

VASP's OUTCAR for state S9, positions and forces, with the atoms in the order O O O O O O O O O O O O O O O O O O O O O O O O Cl Cl Cl Cl Cl Cl Rb Rb Rb Rb Rb Rb Er Er Er Er:
 POSITION                                       TOTAL-FORCE (eV/Angst)
 -----------------------------------------------------------------------------------
      3.62995      4.85408      1.39061        -0.003602     -0.000691     -0.004334
      4.03531      5.51201      2.68794         0.001367      0.004782      0.004049
      2.19742      1.26697      3.27809        -0.003528     -0.001300     -0.002473
      2.51578     -0.19151     11.55926        -0.000523     -0.001586      0.000649
     -0.71901      1.42206     11.37685         0.010247      0.000971      0.003253
      0.02588      6.29584      1.06055         0.002184      0.001552      0.000904
      3.95098      5.68405      8.16505         0.010921      0.001007     -0.000656
      1.32630      1.61976      8.04608         0.000724     -0.004360      0.005846
      2.05806      0.29228     12.56785         0.000387      0.001526     -0.000143
      4.40364     -0.54396      9.17668        -0.011317      0.000240      0.000598
      1.05034      1.15515      9.12855         0.000497      0.003873     -0.007276
     -1.17835      1.18391     12.46999        -0.010772      0.000007     -0.004690
      4.51154      2.04026      1.64976        -0.002199     -0.003493     -0.004741
      4.90928      2.69929      2.94814         0.009570      0.004407     -0.003397
      1.12515      4.84676      2.99900        -0.001680      0.002479     -0.003427
      1.92858      3.15141     11.37560         0.006406      0.000725     -0.000277
     -1.51512      4.77457     11.57469        -0.005100      0.003962     -0.001061
      1.07974      2.71870      1.35220         0.001608     -0.002395      0.001199
      3.95257      2.77797      9.09564         0.000827      0.000771      0.003981
      0.67350      4.92084      8.04603        -0.001049     -0.004004     -0.003433
      2.15144      3.44525     12.52758        -0.004466      0.000255      0.000468
      4.62087      2.38186      8.16932         0.000683     -0.001975     -0.002703
      0.45840      4.44084      9.13364         0.000549      0.004383      0.003537
     -0.95429      4.27819     12.52287         0.004724     -0.003966      0.000728
      3.26747      5.57475     14.98257        -0.001462     -0.003217      0.010348
      2.73043      3.56392      5.64655        -0.002685      0.005448     -0.005442
     -2.44764      2.87788     18.21997         0.002151     -0.006056      0.002588
      0.56503      2.12242     15.38270         0.001405      0.002478     -0.007344
      1.60634     -0.74901     18.59710        -0.003606      0.007154     -0.008329
     -0.26597      0.59855      5.25439         0.003822     -0.003930      0.006560
      2.95193      0.25465      5.62304        -0.001208     -0.001080      0.007407
     -1.61162     -0.31751     18.24205        -0.004297     -0.005888     -0.000192
      0.12672      5.39159     15.38327        -0.000567      0.005599     -0.010088
      0.76463      2.42358     18.59898         0.003874      0.006668     -0.004924
     -0.48310      3.93614      5.28065        -0.003555     -0.007420      0.007869
      3.72215      2.32131     15.02518        -0.000149     -0.004729      0.007276
      0.19648      1.04663      2.52365        -0.005077      0.001508      0.003911
      3.06986     -0.00541      1.81872         0.005011     -0.000427      0.000243
     -0.42383      4.23592      1.50302        -0.006361     -0.002362      0.001794
      2.63470      3.33139      2.84141         0.006249     -0.000920      0.001722
 -----------------------------------------------------------------------------------
    total drift:                                0.003037     -0.001147     -0.000698
